# Phonons of F1-1 in DFT: K3AgSe2O6

Calculated with VASP (r²SCAN+rVV10) and phonopy.

## The displacements

| Run | Atom | Displacement (Å) | Energy above the undisplaced cell (meV) | Restoring force over displacement (eV/Å²) | Electronic steps |
| --- | --- | --- | --- | --- | --- |
| 1 | O 1 | −0.0006 0.0104 0.0171 | 6.28 | 27.951 | 10 |
| 2 | O 1 | 0.0001 0.0113 −0.0165 | 1.55 | 7.478 | 10 |
| 3 | O 1 | −0.0169 −0.0107 −0.0000 | 1.36 | 8.316 | 10 |
| 4 | O 5 | −0.0006 0.0104 0.0171 | 1.30 | 7.220 | 10 |
| 5 | O 5 | 0.0001 0.0113 −0.0165 | 2.13 | 11.355 | 10 |
| 6 | O 5 | −0.0169 −0.0107 −0.0000 | 2.63 | 12.360 | 10 |
| 7 | O 9 | −0.0006 0.0104 0.0171 | 1.17 | 5.255 | 10 |
| 8 | O 9 | 0.0001 0.0113 −0.0165 | 3.36 | 15.440 | 10 |
| 9 | O 9 | −0.0169 −0.0107 −0.0000 | 4.79 | 26.392 | 10 |
| 10 | O 17 | −0.0006 0.0104 0.0171 | 2.25 | 9.849 | 10 |
| 11 | O 17 | 0.0001 0.0113 −0.0165 | 0.69 | 4.680 | 10 |
| 12 | O 17 | −0.0169 −0.0107 −0.0000 | 4.33 | 22.611 | 10 |
| 13 | O 21 | −0.0006 0.0104 0.0171 | 6.77 | 34.210 | 10 |
| 14 | O 21 | 0.0001 0.0113 −0.0165 | 2.12 | 10.608 | 10 |
| 15 | O 21 | −0.0169 −0.0107 −0.0000 | 0.89 | 5.487 | 10 |
| 16 | O 29 | −0.0006 0.0104 0.0171 | 1.88 | 8.044 | 10 |
| 17 | O 29 | 0.0001 0.0113 −0.0165 | 6.09 | 32.484 | 10 |
| 18 | O 29 | −0.0169 −0.0107 −0.0000 | 2.60 | 12.064 | 10 |
| 19 | K 49 | −0.0006 0.0104 0.0171 | 0.76 | 3.742 | 10 |
| 20 | K 49 | 0.0001 0.0113 −0.0165 | 0.57 | 2.630 | 10 |
| 21 | K 49 | −0.0169 −0.0107 −0.0000 | 0.45 | 2.296 | 10 |
| 22 | K 53 | −0.0006 0.0104 0.0171 | 0.76 | 3.715 | 10 |
| 23 | K 53 | 0.0001 0.0113 −0.0165 | 0.72 | 3.647 | 10 |
| 24 | K 53 | −0.0169 −0.0107 −0.0000 | 0.52 | 2.529 | 10 |
| 25 | K 65 | −0.0006 0.0104 0.0171 | 0.58 | 2.887 | 10 |
| 26 | K 65 | 0.0001 0.0113 −0.0165 | 0.65 | 3.182 | 10 |
| 27 | K 65 | −0.0169 −0.0107 −0.0000 | 0.50 | 2.574 | 10 |
| 28 | Se 73 | −0.0006 0.0104 0.0171 | 7.61 | 39.129 | 10 |
| 29 | Se 73 | 0.0001 0.0113 −0.0165 | 7.52 | 40.393 | 10 |
| 30 | Se 73 | −0.0169 −0.0107 −0.0000 | 7.41 | 34.966 | 10 |
| 31 | Se 81 | −0.0006 0.0104 0.0171 | 7.98 | 40.646 | 10 |
| 32 | Se 81 | 0.0001 0.0113 −0.0165 | 7.19 | 36.453 | 10 |
| 33 | Se 81 | −0.0169 −0.0107 −0.0000 | 7.18 | 35.285 | 10 |
| 34 | Ag 89 | −0.0006 0.0104 0.0171 | 1.89 | 10.272 | 10 |
| 35 | Ag 89 | 0.0001 0.0113 −0.0165 | 0.23 | 1.550 | 10 |
| 36 | Ag 89 | −0.0169 −0.0107 −0.0000 | 1.63 | 8.023 | 10 |
| 37 | O 1 | 0.0006 −0.0104 −0.0171 | 5.55 | 31.241 | 10 |
| 38 | O 1 | −0.0001 −0.0113 0.0165 | 1.45 | 7.476 | 10 |
| 39 | O 1 | 0.0169 0.0107 0.0000 | 1.97 | 8.298 | 10 |
| 40 | O 5 | 0.0006 −0.0104 −0.0171 | 1.62 | 7.408 | 10 |
| 41 | O 5 | −0.0001 −0.0113 0.0165 | 2.48 | 11.687 | 10 |
| 42 | O 5 | 0.0169 0.0107 0.0000 | 2.29 | 12.286 | 10 |
| 43 | O 9 | 0.0006 −0.0104 −0.0171 | 0.94 | 5.300 | 10 |
| 44 | O 9 | −0.0001 −0.0113 0.0165 | 2.96 | 16.151 | 10 |
| 45 | O 9 | 0.0169 0.0107 0.0000 | 5.29 | 24.070 | 10 |
| 46 | O 17 | 0.0006 −0.0104 −0.0171 | 1.63 | 9.554 | 10 |
| 47 | O 17 | −0.0001 −0.0113 0.0165 | 1.21 | 4.787 | 10 |
| 48 | O 17 | 0.0169 0.0107 0.0000 | 4.35 | 20.819 | 10 |
| 49 | O 21 | 0.0006 −0.0104 −0.0171 | 6.20 | 30.677 | 10 |
| 50 | O 21 | −0.0001 −0.0113 0.0165 | 2.17 | 10.836 | 10 |
| 51 | O 21 | 0.0169 0.0107 0.0000 | 1.27 | 5.325 | 10 |
| 52 | O 29 | 0.0006 −0.0104 −0.0171 | 1.34 | 8.073 | 10 |
| 53 | O 29 | −0.0001 −0.0113 0.0165 | 6.25 | 29.247 | 10 |
| 54 | O 29 | 0.0169 0.0107 0.0000 | 2.28 | 12.326 | 10 |
| 55 | K 49 | 0.0006 −0.0104 −0.0171 | 0.74 | 3.722 | 10 |
| 56 | K 49 | −0.0001 −0.0113 0.0165 | 0.48 | 2.574 | 10 |
| 57 | K 49 | 0.0169 0.0107 0.0000 | 0.48 | 2.328 | 10 |
| 58 | K 53 | 0.0006 −0.0104 −0.0171 | 0.74 | 3.777 | 10 |
| 59 | K 53 | −0.0001 −0.0113 0.0165 | 0.74 | 3.645 | 10 |
| 60 | K 53 | 0.0169 0.0107 0.0000 | 0.49 | 2.512 | 10 |
| 61 | K 65 | 0.0006 −0.0104 −0.0171 | 0.58 | 2.850 | 10 |
| 62 | K 65 | −0.0001 −0.0113 0.0165 | 0.64 | 3.245 | 10 |
| 63 | K 65 | 0.0169 0.0107 0.0000 | 0.53 | 2.560 | 10 |
| 64 | Se 73 | 0.0006 −0.0104 −0.0171 | 7.32 | 35.530 | 10 |
| 65 | Se 73 | −0.0001 −0.0113 0.0165 | 7.94 | 36.927 | 10 |
| 66 | Se 73 | 0.0169 0.0107 0.0000 | 6.27 | 33.440 | 10 |
| 67 | Se 81 | 0.0006 −0.0104 −0.0171 | 7.48 | 36.697 | 10 |
| 68 | Se 81 | −0.0001 −0.0113 0.0165 | 7.15 | 35.217 | 10 |
| 69 | Se 81 | 0.0169 0.0107 0.0000 | 7.37 | 37.521 | 10 |
| 70 | Ag 89 | 0.0006 −0.0104 −0.0171 | 2.17 | 10.005 | 10 |
| 71 | Ag 89 | −0.0001 −0.0113 0.0165 | 0.41 | 1.604 | 10 |
| 72 | Ag 89 | 0.0169 0.0107 0.0000 | 1.51 | 7.716 | 10 |

## The run that the report quotes

```
DAV:   4    -0.981208357707E+03    0.58874E-02   -0.30599E-02  1560   0.587E-01    0.464E-01
DAV:   5    -0.981208043711E+03    0.31400E-03   -0.70076E-03  1648   0.341E-01    0.499E-01
DAV:   6    -0.981208319438E+03   -0.27573E-03   -0.25562E-03  1624   0.139E-01    0.238E-01
DAV:   7    -0.981208199814E+03    0.11962E-03   -0.59998E-04  1560   0.119E-01    0.113E-01
DAV:   8    -0.981208237064E+03   -0.37249E-04   -0.17239E-04  1312   0.469E-02    0.179E-02
DAV:   9    -0.981208240134E+03   -0.30703E-05   -0.25910E-05  1200   0.184E-02    0.104E-02
DAV:  10    -0.981208239070E+03    0.10638E-05   -0.79819E-06   800   0.105E-02
   1 F= -.98120824E+03 E0= -.98120824E+03  d E =-.686231E-38
```

```
  FREE ENERGIE OF THE ION-ELECTRON SYSTEM (eV)
  ---------------------------------------------------
  free  energy   TOTEN  =      -981.20823907 eV

  energy  without entropy=     -981.20823907  energy(sigma->0) =     -981.20823907
 POSITION                                       TOTAL-FORCE (eV/Angst)
 -----------------------------------------------------------------------------------
     -9.79526     -1.30887      0.39162        -0.000918     -0.029502     -0.019371
     -4.18160     -1.28617      0.38924         0.001128     -0.028990     -0.018807
     -9.96202      5.66093      0.39740         0.000679     -0.030068     -0.018989
     -4.34836      5.68364      0.39502        -0.000611     -0.031026     -0.019835
     -8.47053     -1.91302      3.60474         0.029884      0.038498      0.074845
     -2.82251      5.45654     -7.17683         0.004641      0.013804      0.003259
     -8.63729      5.05678      3.61052         0.000693      0.013033      0.000186
     -3.02363      5.07948      3.60814        -0.000818      0.013908      0.000098
     -5.80932      5.63352     -7.17023        -0.045967      0.001930      0.084698
     -0.19566      5.65623     -7.17261        -0.011379     -0.017097      0.003225
     -6.01044      5.25647      3.61474        -0.012632     -0.018359      0.003140
     -0.39679      5.27917      3.61237        -0.017059     -0.017318      0.006333
     -7.04571      1.24076     -0.38450        -0.000419      0.030581      0.012910
     -1.43205      1.26347     -0.38687        -0.001075      0.027519      0.013696
     -7.21247      8.21057     -0.37872        -0.000137      0.022807      0.008518
     -1.59881      8.23327     -0.38109        -0.000448      0.028034      0.014342
    -10.60439     -4.68592      1.11369        -0.009883     -0.001993     -0.018864
     -5.32425      9.27639      1.12288        -0.005598     -0.003029     -0.018948
    -10.77115      2.28388      1.11947        -0.005371     -0.000270     -0.017126
     -5.15749      2.30658      1.11710        -0.005984      0.000209     -0.017328
     -9.68306      1.73752     -5.87727        -0.013061     -0.000949      0.003827
     -4.06940      1.76022     -5.87964        -0.008981     -0.001019      0.002036
     -9.88419      1.36046      4.90771        -0.008931     -0.003068     -0.001129
     -4.27053      1.38316      4.90533        -0.012119     -0.002251     -0.000513
     -7.12354      5.54124     -4.89481        -0.020532      0.351919      0.516619
     -1.50988      5.56394     -4.89718         0.009346      0.003611      0.005761
     -7.32467      5.16418      5.89017         0.010652      0.001138      0.003402
     -1.71101      5.18688      5.88779         0.011511      0.003300      0.005686
     -7.07839      1.54625     -8.53441         0.009834     -0.001238     -0.018364
     -1.83262      8.16169      2.25397         0.009513      0.001326     -0.015996
     -7.27952      1.16919      2.25056         0.009408      0.005252     -0.015951
     -1.66586      1.19189      2.24819         0.008879      0.001128     -0.015203
    -10.99728      1.64523     -3.60184         0.013389      0.019067     -0.002419
     -5.38363      1.66793     -3.60421         0.010556      0.018542     -0.000391
    -11.19841      1.26817      7.18313         0.013762      0.016618     -0.003528
     -5.58475      1.29088      7.18076         0.009568      0.011805     -0.003676
     -9.72821      5.73251     -2.23766        -0.005367      0.000902      0.009398
     -4.11455      5.75521     -2.24004        -0.012042     -0.000606      0.011860
     -9.56145     -1.23729     -2.24344        -0.009067     -0.000382      0.013883
     -4.31568      5.37815      8.54494        -0.008575     -0.000124      0.013648
     -8.37044      1.84492     -3.59762         0.003841     -0.010825      0.004000
     -2.75678      1.86762     -3.59999        -0.000886     -0.012807      0.000475
     -8.57157      1.46786      7.18736         0.001653     -0.018108     -0.001019
     -2.92354      8.83742     -3.59421        -0.002059     -0.014323     -0.000571
     -6.23658      4.61782     -1.10657         0.001457      0.000572      0.010917
     -0.62293      4.64052     -1.10895         0.004406      0.000802      0.015299
     -6.06982     -2.35199     -1.11235         0.006623      0.000570      0.014048
     -0.78968     11.61032     -1.10317         0.008755      0.001389      0.015548
     -9.77006      1.19117     -1.09441         0.000095     -0.002655      0.002362
     -4.15640      1.21387     -1.09679         0.001057     -0.002373      0.002203
     -9.97118      0.81411      9.69056        -0.000032      0.000164      0.003323
     -4.32316      8.18367     -1.09101         0.000148      0.000293      0.003397
     -7.12543      6.67260     -2.56617         0.001014      0.008299      0.014123
     -1.51177      6.69530     -2.56855         0.002127     -0.000565     -0.000215
     -6.95867     -0.29720     -2.57195         0.001393     -0.001642     -0.000204
     -1.71290      6.31824      8.21643        -0.000085     -0.000101     -0.000191
     -9.68117      0.60616     -8.20590        -0.000404      0.002374      0.000881
     -4.43540      7.22160      2.58248        -0.001965      0.001899      0.001047
     -9.88230      0.22910      2.57907         0.000385     -0.003178      0.000384
     -4.26864      0.25180      2.57670        -0.002720     -0.002644      0.000750
     -7.07091     -1.25927      1.10153        -0.000502     -0.005830      0.011437
     -1.42289      6.11029     -9.68004        -0.001729      0.001791     -0.000623
     -7.23767      5.71053      1.10731        -0.000521      0.002854      0.000218
     -1.62402      5.73323      1.10494         0.000879      0.000890     -0.000670
     -9.93810     -1.28034      5.96029        -0.016500      0.003106     -0.001673
     -4.29008      6.08921     -4.82128         0.015903      0.003200     -0.001498
     -9.73698     -0.90329     -4.82468        -0.000456     -0.001067     -0.000177
     -4.49120      5.71216      5.96370        -0.000603     -0.000769     -0.000087
     -6.90287      1.21224     -5.95317         0.000519      0.007763     -0.003720
     -1.65710      7.82769      4.83521        -0.000052      0.000832     -0.000865
     -7.10399      0.83519      4.83180         0.000975      0.015697     -0.007153
     -1.45597      8.20474     -5.94977         0.000933      0.001104     -0.001451
    -10.12428      4.67927     -0.97999         0.009086      0.022093     -0.003468
     -4.51062      4.70197     -0.98237         0.017074      0.024096     -0.004190
     -9.95752     -2.29053     -0.98577         0.013600      0.025097     -0.005456
     -4.71175      4.32492      9.80261         0.011397      0.024370     -0.005819
     -6.68232      2.59948     -9.79208        -0.013780     -0.018503      0.018773
     -1.43655      9.21493      0.99630        -0.013245     -0.023779      0.011201
     -6.88345      2.22243      0.99289        -0.012842     -0.025435      0.012873
     -1.26979      2.24513      0.99052        -0.008511     -0.023181      0.011003
     -7.05084      4.78242     -6.37954         0.033022     -0.413793     -0.699101
     -1.43660      4.79470     -6.39898        -0.001832      0.002217     -0.005648
     -7.25139      4.39494      4.38837         0.000907      0.003708     -0.001887
     -1.63773      4.41764      4.38600         0.003825      0.002612     -0.005649
     -9.75634      2.50676     -4.37547        -0.003333     -0.007180     -0.007505
     -4.14269      2.52946     -4.37784         0.000305     -0.005827     -0.005132
     -9.95747      2.12970      6.40950        -0.003511     -0.000880      0.001009
     -4.34381      2.15240      6.40713         0.002568     -0.000504      0.000163
     -7.04980      3.15497     -2.45544        -0.005357      0.005064      0.007377
     -1.43614      3.17767     -2.45782        -0.005379      0.011779      0.003036
     -7.25093      2.77791      8.32953        -0.005038      0.012951      0.004344
     -1.60290     10.14747     -2.45204        -0.005396      0.011373      0.002583
     -9.79117     -3.22307      2.46256         0.017451     -0.008696      0.007258
     -4.14314      4.14649     -8.31900        -0.002056     -0.008609      0.003001
     -9.95793      3.74673      2.46834         0.005280     -0.011616     -0.002033
     -4.34427      3.76943      2.46597         0.005647     -0.011715     -0.001961
 -----------------------------------------------------------------------------------
    total drift:                               -0.000469     -0.000177     -0.000086
```

## Frequencies at the wave vectors that the supercell holds, in THz

(0.500, 0.000, 0.000): 0.94 1.20 1.25 1.31 1.50 1.57 1.92 1.92 1.97 2.07 2.20 2.36 2.40 2.73 2.80 2.80 2.97 2.99 3.18 3.35 3.38 3.54 3.54 3.60 3.63 3.76 3.98 3.99 4.18 4.25 4.30 4.36 4.51 4.54 4.59 4.63 5.08 5.09 5.20 5.37 5.57 5.61 5.71 5.78 7.07 7.29 7.72 7.84 10.36 10.37 10.85 10.89 11.45 11.65 11.77 11.95 13.37 13.51 14.20 14.31 20.76 21.49 22.10 22.52 22.97 23.01 23.40 23.96 24.59 24.60 24.71 24.85

(−0.250, 0.500, 0.500): 1.24 1.39 1.44 1.52 1.52 1.69 1.83 1.93 1.97 2.02 2.26 2.33 2.45 2.65 2.80 2.92 3.07 3.14 3.21 3.28 3.30 3.40 3.44 3.62 3.66 3.83 3.87 3.98 4.03 4.13 4.17 4.28 4.41 4.50 4.67 4.97 4.99 5.04 5.29 5.36 5.51 5.60 5.68 5.71 6.87 7.09 7.65 7.76 10.44 10.47 10.78 10.86 11.20 11.54 11.82 11.97 13.54 13.75 14.18 14.45 20.77 21.10 21.72 21.90 23.05 23.11 23.44 23.53 24.61 24.78 24.82 24.93

Further known sources of error: the phonons' missing dipole–dipole term.
